# Tests for magnetic moments: CsRbAgBrF2

The nominal charges in CsRbAgBrF2 are Cs +1, Rb +1, Ag +1, Br -1 and F -1.

Our DFT code, spin-polarised r²SCAN, polymorph S107, seeded moments: parallel (some lines and columns)
Crystal: 12 atoms, lattice volume = 303.065 Å³
Starting moments: Σ|m| = 12 μB on 12 of 12 sites
SCF iter   1: F=-41844.357943 eV  dr2=1.56e2  M=2.537 μB ∫|m|=3.694 μB
SCF iter   2: F=-41968.829015 eV  dr2=8.26e0  M=0.000 μB ∫|m|=1.329 μB
SCF iter  10: F=-41973.299108 eV  dr2=1.03e-4  M=0.000 μB ∫|m|=0.007 μB
SCF iter  18: F=-41973.299155 eV  dr2=1.97e-10  M=0.000 μB ∫|m|=0.000 μB
SCF converged after 18 iterations
Magnetization: 0.0000 μB (58.0000 up, 58.0000 down)
Absolute magnetization: 0.0000 μB (∫|ρ↑−ρ↓|, with the PAW one-centre terms)
E sigma→0 (E₀):  -41973.299155 eV

Our DFT code, spin-polarised r²SCAN, polymorph S107, seeded moments: opposed 1 (some lines and columns)
Crystal: 12 atoms, lattice volume = 303.065 Å³
Starting moments: Σ|m| = 12 μB on 12 of 12 sites
SCF iter   1: F=-41855.779080 eV  dr2=1.44e2  M=-1.482 μB ∫|m|=3.603 μB
SCF iter   2: F=-41968.485615 eV  dr2=8.47e0  M=0.000 μB ∫|m|=1.457 μB
SCF iter  10: F=-41973.299057 eV  dr2=1.59e-4  M=0.000 μB ∫|m|=0.015 μB
SCF iter  18: F=-41973.299155 eV  dr2=3.44e-10  M=0.000 μB ∫|m|=0.000 μB
SCF converged after 18 iterations
Magnetization: 0.0000 μB (58.0000 up, 58.0000 down)
Absolute magnetization: 0.0000 μB (∫|ρ↑−ρ↓|, with the PAW one-centre terms)
E sigma→0 (E₀):  -41973.299155 eV

Our DFT code, spin-polarised r²SCAN, polymorph S107, seeded moments: opposed 2 (some lines and columns)
Crystal: 12 atoms, lattice volume = 303.065 Å³
Starting moments: Σ|m| = 12 μB on 12 of 12 sites
SCF iter   1: F=-41858.452705 eV  dr2=1.41e2  M=-1.116 μB ∫|m|=3.376 μB
SCF iter   2: F=-41968.537055 eV  dr2=8.42e0  M=0.000 μB ∫|m|=1.383 μB
SCF iter  10: F=-41973.299099 eV  dr2=1.08e-4  M=0.000 μB ∫|m|=0.010 μB
SCF iter  18: F=-41973.299155 eV  dr2=2.20e-10  M=0.000 μB ∫|m|=0.000 μB
SCF converged after 18 iterations
Magnetization: 0.0000 μB (58.0000 up, 58.0000 down)
Absolute magnetization: 0.0000 μB (∫|ρ↑−ρ↓|, with the PAW one-centre terms)
E sigma→0 (E₀):  -41973.299155 eV

Our DFT code, spin-polarised r²SCAN, polymorph S117, seeded moments: parallel (some lines and columns)
Crystal: 54 atoms, lattice volume = 1361.023 Å³
Starting moments: Σ|m| = 54 μB on 54 of 54 sites
SCF iter   1: F=-188332.118593 eV  dr2=6.70e2  M=8.884 μB ∫|m|=14.993 μB
SCF iter   2: F=-188858.634474 eV  dr2=3.85e1  M=0.000 μB ∫|m|=5.950 μB
SCF iter  10: F=-188879.816231 eV  dr2=4.92e-4  M=0.000 μB ∫|m|=0.033 μB
SCF iter  18: F=-188879.815710 eV  dr2=9.95e-10  M=0.000 μB ∫|m|=0.000 μB
SCF converged after 18 iterations
Magnetization: 0.0000 μB (261.0000 up, 261.0000 down)
Absolute magnetization: 0.0000 μB (∫|ρ↑−ρ↓|, with the PAW one-centre terms)
E sigma→0 (E₀):  -188879.815710 eV

Our DFT code, spin-polarised r²SCAN, polymorph S117, seeded moments: opposed 1 (some lines and columns)
Crystal: 54 atoms, lattice volume = 1361.023 Å³
Starting moments: Σ|m| = 54 μB on 54 of 54 sites
SCF iter   1: F=-188320.359209 eV  dr2=6.81e2  M=-1.331 μB ∫|m|=16.193 μB
SCF iter   2: F=-188858.229967 eV  dr2=3.84e1  M=0.000 μB ∫|m|=6.355 μB
SCF iter  10: F=-188879.816099 eV  dr2=5.95e-4  M=0.000 μB ∫|m|=0.052 μB
SCF iter  18: F=-188879.815710 eV  dr2=1.52e-9  M=0.000 μB ∫|m|=0.000 μB
SCF converged after 18 iterations
Magnetization: 0.0000 μB (261.0000 up, 261.0000 down)
Absolute magnetization: 0.0000 μB (∫|ρ↑−ρ↓|, with the PAW one-centre terms)
E sigma→0 (E₀):  -188879.815710 eV

Our DFT code, spin-polarised r²SCAN, polymorph S117, seeded moments: opposed 2 (some lines and columns)
Crystal: 54 atoms, lattice volume = 1361.023 Å³
Starting moments: Σ|m| = 54 μB on 54 of 54 sites
SCF iter   1: F=-188320.176964 eV  dr2=6.82e2  M=0.505 μB ∫|m|=15.922 μB
SCF iter   2: F=-188858.300558 eV  dr2=3.84e1  M=0.000 μB ∫|m|=6.223 μB
SCF iter  10: F=-188879.815824 eV  dr2=9.64e-4  M=0.000 μB ∫|m|=0.081 μB
SCF iter  18: F=-188879.815710 eV  dr2=1.26e-9  M=0.000 μB ∫|m|=0.000 μB
SCF converged after 18 iterations
Magnetization: 0.0000 μB (261.0000 up, 261.0000 down)
Absolute magnetization: 0.0000 μB (∫|ρ↑−ρ↓|, with the PAW one-centre terms)
E sigma→0 (E₀):  -188879.815710 eV

Our DFT code, spin-polarised r²SCAN, polymorph S107 (state S130), seeded moments: parallel (some lines and columns)
Crystal: 12 atoms, lattice volume = 302.306 Å³
Starting moments: Σ|m| = 12 μB on 12 of 12 sites
SCF iter   1: F=-41844.200684 eV  dr2=1.56e2  M=2.530 μB ∫|m|=3.689 μB
SCF iter   2: F=-41968.804597 eV  dr2=8.29e0  M=0.000 μB ∫|m|=1.329 μB
SCF iter  10: F=-41973.295002 eV  dr2=1.05e-4  M=0.000 μB ∫|m|=0.007 μB
SCF iter  18: F=-41973.295005 eV  dr2=1.95e-10  M=0.000 μB ∫|m|=0.000 μB
SCF converged after 18 iterations
Magnetization: 0.0000 μB (58.0000 up, 58.0000 down)
Absolute magnetization: 0.0000 μB (∫|ρ↑−ρ↓|, with the PAW one-centre terms)
E sigma→0 (E₀):  -41973.295005 eV

Our DFT code, spin-polarised r²SCAN, polymorph S107 (state S130), seeded moments: opposed 1 (some lines and columns)
Crystal: 12 atoms, lattice volume = 302.306 Å³
Starting moments: Σ|m| = 12 μB on 12 of 12 sites
SCF iter   1: F=-41855.092433 eV  dr2=1.45e2  M=-1.488 μB ∫|m|=3.616 μB
SCF iter   2: F=-41968.467592 eV  dr2=8.49e0  M=0.000 μB ∫|m|=1.457 μB
SCF iter  10: F=-41973.294933 eV  dr2=1.70e-4  M=0.000 μB ∫|m|=0.016 μB
SCF iter  18: F=-41973.295005 eV  dr2=3.43e-10  M=0.000 μB ∫|m|=0.000 μB
SCF converged after 18 iterations
Magnetization: 0.0000 μB (58.0000 up, 58.0000 down)
Absolute magnetization: 0.0000 μB (∫|ρ↑−ρ↓|, with the PAW one-centre terms)
E sigma→0 (E₀):  -41973.295005 eV

Our DFT code, spin-polarised r²SCAN, polymorph S107 (state S130), seeded moments: opposed 2 (some lines and columns)
Crystal: 12 atoms, lattice volume = 302.306 Å³
Starting moments: Σ|m| = 12 μB on 12 of 12 sites
SCF iter   1: F=-41859.758285 eV  dr2=1.40e2  M=-0.066 μB ∫|m|=3.213 μB
SCF iter   2: F=-41969.387278 eV  dr2=7.25e0  M=0.000 μB ∫|m|=1.330 μB
SCF iter  10: F=-41973.295005 eV  dr2=7.81e-5  M=0.000 μB ∫|m|=0.009 μB
SCF iter  18: F=-41973.295005 eV  dr2=2.16e-10  M=0.000 μB ∫|m|=0.000 μB
SCF converged after 18 iterations
Magnetization: 0.0000 μB (58.0000 up, 58.0000 down)
Absolute magnetization: 0.0000 μB (∫|ρ↑−ρ↓|, with the PAW one-centre terms)
E sigma→0 (E₀):  -41973.295005 eV

Our DFT code, spin-polarised r²SCAN, polymorph S132, seeded moments: parallel (some lines and columns)
Crystal: 24 atoms, lattice volume = 612.828 Å³
Starting moments: Σ|m| = 24 μB on 24 of 24 sites
SCF iter   1: F=-83670.912208 eV  dr2=3.30e2  M=5.245 μB ∫|m|=7.578 μB
SCF iter   2: F=-83938.590056 eV  dr2=1.51e1  M=0.000 μB ∫|m|=2.609 μB
SCF iter  10: F=-83946.557778 eV  dr2=2.55e-4  M=0.000 μB ∫|m|=0.024 μB
SCF iter  18: F=-83946.557824 eV  dr2=4.52e-10  M=0.000 μB ∫|m|=0.000 μB
SCF converged after 18 iterations
Magnetization: 0.0000 μB (116.0000 up, 116.0000 down)
Absolute magnetization: 0.0000 μB (∫|ρ↑−ρ↓|, with the PAW one-centre terms)
E sigma→0 (E₀):  -83946.557824 eV

Our DFT code, spin-polarised r²SCAN, polymorph S132, seeded moments: opposed 1 (some lines and columns)
Crystal: 24 atoms, lattice volume = 612.828 Å³
Starting moments: Σ|m| = 24 μB on 24 of 24 sites
SCF iter   1: F=-83692.080669 eV  dr2=3.08e2  M=1.331 μB ∫|m|=7.493 μB
SCF iter   2: F=-83936.908091 eV  dr2=1.70e1  M=0.000 μB ∫|m|=2.930 μB
SCF iter  10: F=-83946.557644 eV  dr2=4.84e-4  M=0.000 μB ∫|m|=0.044 μB
SCF iter  19: F=-83946.557824 eV  dr2=1.66e-10  M=0.000 μB ∫|m|=0.000 μB
SCF converged after 19 iterations
Magnetization: 0.0000 μB (116.0000 up, 116.0000 down)
Absolute magnetization: 0.0000 μB (∫|ρ↑−ρ↓|, with the PAW one-centre terms)
E sigma→0 (E₀):  -83946.557824 eV

Our DFT code, spin-polarised r²SCAN, polymorph S132, seeded moments: opposed 2 (some lines and columns)
Crystal: 24 atoms, lattice volume = 612.828 Å³
Starting moments: Σ|m| = 24 μB on 24 of 24 sites
SCF iter   1: F=-83680.918724 eV  dr2=3.20e2  M=0.438 μB ∫|m|=6.922 μB
SCF iter   2: F=-83940.335946 eV  dr2=1.22e1  M=0.000 μB ∫|m|=2.475 μB
SCF iter  10: F=-83946.557752 eV  dr2=1.88e-4  M=0.000 μB ∫|m|=0.011 μB
SCF iter  18: F=-83946.557824 eV  dr2=7.13e-10  M=0.000 μB ∫|m|=0.000 μB
SCF converged after 18 iterations
Magnetization: 0.0000 μB (116.0000 up, 116.0000 down)
Absolute magnetization: 0.0000 μB (∫|ρ↑−ρ↓|, with the PAW one-centre terms)
E sigma→0 (E₀):  -83946.557824 eV

Our DFT code, spin-polarised r²SCAN, polymorph S164, seeded moments: parallel (some lines and columns)
Crystal: 48 atoms, lattice volume = 1215.483 Å³
Starting moments: Σ|m| = 48 μB on 48 of 48 sites
SCF iter   1: F=-167365.734884 eV  dr2=6.33e2  M=10.927 μB ∫|m|=15.063 μB
SCF iter   2: F=-167876.597000 eV  dr2=3.08e1  M=0.000 μB ∫|m|=5.341 μB
SCF iter  10: F=-167893.191667 eV  dr2=7.66e-4  M=0.000 μB ∫|m|=0.051 μB
SCF iter  18: F=-167893.193281 eV  dr2=1.24e-9  M=0.000 μB ∫|m|=0.000 μB
SCF converged after 18 iterations
Magnetization: 0.0000 μB (232.0000 up, 232.0000 down)
Absolute magnetization: 0.0000 μB (∫|ρ↑−ρ↓|, with the PAW one-centre terms)
E sigma→0 (E₀):  -167893.193281 eV

Our DFT code, spin-polarised r²SCAN, polymorph S164, seeded moments: opposed 1 (some lines and columns)
Crystal: 48 atoms, lattice volume = 1215.483 Å³
Starting moments: Σ|m| = 48 μB on 48 of 48 sites
SCF iter   1: F=-167469.826752 eV  dr2=5.26e2  M=0.827 μB ∫|m|=12.694 μB
SCF iter   2: F=-167874.866277 eV  dr2=3.23e1  M=0.000 μB ∫|m|=5.580 μB
SCF iter  10: F=-167893.191821 eV  dr2=4.59e-4  M=0.000 μB ∫|m|=0.045 μB
SCF iter  18: F=-167893.193281 eV  dr2=1.40e-9  M=0.000 μB ∫|m|=0.000 μB
SCF converged after 18 iterations
Magnetization: 0.0000 μB (232.0000 up, 232.0000 down)
Absolute magnetization: 0.0000 μB (∫|ρ↑−ρ↓|, with the PAW one-centre terms)
E sigma→0 (E₀):  -167893.193281 eV

Our DFT code, spin-polarised r²SCAN, polymorph S164, seeded moments: opposed 2 (some lines and columns)
Crystal: 48 atoms, lattice volume = 1215.483 Å³
Starting moments: Σ|m| = 48 μB on 48 of 48 sites
SCF iter   1: F=-167431.983616 eV  dr2=5.65e2  M=-2.156 μB ∫|m|=13.344 μB
SCF iter   2: F=-167878.573881 eV  dr2=2.72e1  M=0.000 μB ∫|m|=5.417 μB
SCF iter  10: F=-167893.191916 eV  dr2=3.09e-4  M=0.000 μB ∫|m|=0.033 μB
SCF iter  18: F=-167893.193281 eV  dr2=1.14e-9  M=0.000 μB ∫|m|=0.000 μB
SCF converged after 18 iterations
Magnetization: 0.0000 μB (232.0000 up, 232.0000 down)
Absolute magnetization: 0.0000 μB (∫|ρ↑−ρ↓|, with the PAW one-centre terms)
E sigma→0 (E₀):  -167893.193281 eV

Our DFT code, spin-polarised r²SCAN, polymorph S169, seeded moments: parallel (some lines and columns)
Crystal: 48 atoms, lattice volume = 1217.895 Å³
Starting moments: Σ|m| = 48 μB on 48 of 48 sites
SCF iter   1: F=-167374.992077 eV  dr2=6.24e2  M=10.208 μB ∫|m|=14.597 μB
SCF iter   2: F=-167875.488360 eV  dr2=3.24e1  M=0.000 μB ∫|m|=5.318 μB
SCF iter  10: F=-167893.187484 eV  dr2=6.25e-4  M=0.000 μB ∫|m|=0.037 μB
SCF iter  18: F=-167893.188862 eV  dr2=1.21e-9  M=0.000 μB ∫|m|=0.000 μB
SCF converged after 18 iterations
Magnetization: 0.0000 μB (232.0000 up, 232.0000 down)
Absolute magnetization: 0.0001 μB (∫|ρ↑−ρ↓|, with the PAW one-centre terms)
E sigma→0 (E₀):  -167893.188862 eV

Our DFT code, spin-polarised r²SCAN, polymorph S169, seeded moments: opposed 1 (some lines and columns)
Crystal: 48 atoms, lattice volume = 1217.895 Å³
Starting moments: Σ|m| = 48 μB on 48 of 48 sites
SCF iter   1: F=-167427.932295 eV  dr2=5.69e2  M=-1.089 μB ∫|m|=13.539 μB
SCF iter   2: F=-167874.126858 eV  dr2=3.34e1  M=0.000 μB ∫|m|=5.651 μB
SCF iter  10: F=-167893.187200 eV  dr2=9.88e-4  M=0.000 μB ∫|m|=0.085 μB
SCF iter  19: F=-167893.188862 eV  dr2=3.89e-10  M=0.000 μB ∫|m|=0.000 μB
SCF converged after 19 iterations
Magnetization: 0.0000 μB (232.0000 up, 232.0000 down)
Absolute magnetization: 0.0000 μB (∫|ρ↑−ρ↓|, with the PAW one-centre terms)
E sigma→0 (E₀):  -167893.188862 eV

Our DFT code, spin-polarised r²SCAN, polymorph S169, seeded moments: opposed 2 (some lines and columns)
Crystal: 48 atoms, lattice volume = 1217.895 Å³
Starting moments: Σ|m| = 48 μB on 48 of 48 sites
SCF iter   1: F=-167418.222241 eV  dr2=5.80e2  M=-1.319 μB ∫|m|=12.972 μB
SCF iter   2: F=-167873.601292 eV  dr2=3.44e1  M=0.000 μB ∫|m|=5.487 μB
SCF iter  10: F=-167893.187192 eV  dr2=9.77e-4  M=0.000 μB ∫|m|=0.079 μB
SCF iter  19: F=-167893.188862 eV  dr2=3.88e-10  M=0.000 μB ∫|m|=0.000 μB
SCF converged after 19 iterations
Magnetization: 0.0000 μB (232.0000 up, 232.0000 down)
Absolute magnetization: 0.0000 μB (∫|ρ↑−ρ↓|, with the PAW one-centre terms)
E sigma→0 (E₀):  -167893.188862 eV

Our DFT code, spin-polarised r²SCAN, polymorph S174, seeded moments: parallel (some lines and columns)
Crystal: 12 atoms, lattice volume = 302.605 Å³
Starting moments: Σ|m| = 12 μB on 12 of 12 sites
SCF iter   1: F=-41878.953463 eV  dr2=1.19e2  M=1.486 μB ∫|m|=2.836 μB
SCF iter   2: F=-41968.634080 eV  dr2=8.01e0  M=0.000 μB ∫|m|=1.321 μB
SCF iter  10: F=-41973.251117 eV  dr2=9.46e-5  M=0.000 μB ∫|m|=0.012 μB
SCF iter  18: F=-41973.251181 eV  dr2=7.86e-11  M=0.000 μB ∫|m|=0.000 μB
SCF converged after 18 iterations
Magnetization: 0.0000 μB (58.0000 up, 58.0000 down)
Absolute magnetization: 0.0000 μB (∫|ρ↑−ρ↓|, with the PAW one-centre terms)
E sigma→0 (E₀):  -41973.251181 eV

Our DFT code, spin-polarised r²SCAN, polymorph S174, seeded moments: opposed 1 (some lines and columns)
Crystal: 12 atoms, lattice volume = 302.605 Å³
Starting moments: Σ|m| = 12 μB on 12 of 12 sites
SCF iter   1: F=-41882.328922 eV  dr2=1.16e2  M=-0.333 μB ∫|m|=2.844 μB
SCF iter   2: F=-41968.355898 eV  dr2=8.24e0  M=0.000 μB ∫|m|=1.380 μB
SCF iter  10: F=-41973.251108 eV  dr2=9.26e-5  M=0.000 μB ∫|m|=0.014 μB
SCF iter  18: F=-41973.251181 eV  dr2=1.02e-10  M=0.000 μB ∫|m|=0.000 μB
SCF converged after 18 iterations
Magnetization: 0.0000 μB (58.0000 up, 58.0000 down)
Absolute magnetization: 0.0000 μB (∫|ρ↑−ρ↓|, with the PAW one-centre terms)
E sigma→0 (E₀):  -41973.251181 eV

Our DFT code, spin-polarised r²SCAN, polymorph S174, seeded moments: opposed 2 (some lines and columns)
Crystal: 12 atoms, lattice volume = 302.605 Å³
Starting moments: Σ|m| = 12 μB on 12 of 12 sites
SCF iter   1: F=-41881.702964 eV  dr2=1.16e2  M=0.480 μB ∫|m|=2.901 μB
SCF iter   2: F=-41968.417023 eV  dr2=8.17e0  M=0.000 μB ∫|m|=1.367 μB
SCF iter  10: F=-41973.251122 eV  dr2=8.82e-5  M=0.000 μB ∫|m|=0.013 μB
SCF iter  18: F=-41973.251181 eV  dr2=1.01e-10  M=0.000 μB ∫|m|=0.000 μB
SCF converged after 18 iterations
Magnetization: 0.0000 μB (58.0000 up, 58.0000 down)
Absolute magnetization: 0.0000 μB (∫|ρ↑−ρ↓|, with the PAW one-centre terms)
E sigma→0 (E₀):  -41973.251181 eV

Our DFT code, spin-polarised r²SCAN, polymorph S180 (state S270), seeded moments: parallel (some lines and columns)
Crystal: 48 atoms, lattice volume = 1233.267 Å³
Starting moments: Σ|m| = 48 μB on 48 of 48 sites
SCF iter   1: F=-167501.649494 eV  dr2=4.88e2  M=6.955 μB ∫|m|=12.103 μB
SCF iter   2: F=-167876.725784 eV  dr2=2.98e1  M=0.000 μB ∫|m|=5.208 μB
SCF iter  10: F=-167893.004719 eV  dr2=2.95e-4  M=0.000 μB ∫|m|=0.032 μB
SCF iter  18: F=-167893.005860 eV  dr2=5.28e-10  M=0.000 μB ∫|m|=0.000 μB
SCF converged after 18 iterations
Magnetization: 0.0000 μB (232.0000 up, 232.0000 down)
Absolute magnetization: 0.0000 μB (∫|ρ↑−ρ↓|, with the PAW one-centre terms)
E sigma→0 (E₀):  -167893.005860 eV

Our DFT code, spin-polarised r²SCAN, polymorph S180 (state S270), seeded moments: opposed 1 (some lines and columns)
Crystal: 48 atoms, lattice volume = 1233.267 Å³
Starting moments: Σ|m| = 48 μB on 48 of 48 sites
SCF iter   1: F=-167542.927410 eV  dr2=4.46e2  M=-1.998 μB ∫|m|=12.030 μB
SCF iter   2: F=-167878.317561 eV  dr2=2.66e1  M=0.000 μB ∫|m|=5.536 μB
SCF iter  10: F=-167893.005708 eV  dr2=2.47e-4  M=0.000 μB ∫|m|=0.040 μB
SCF iter  18: F=-167893.005860 eV  dr2=4.93e-10  M=0.000 μB ∫|m|=0.000 μB
SCF converged after 18 iterations
Magnetization: 0.0000 μB (232.0000 up, 232.0000 down)
Absolute magnetization: 0.0000 μB (∫|ρ↑−ρ↓|, with the PAW one-centre terms)
E sigma→0 (E₀):  -167893.005860 eV

Our DFT code, spin-polarised r²SCAN, polymorph S180 (state S270), seeded moments: opposed 2 (some lines and columns)
Crystal: 48 atoms, lattice volume = 1233.267 Å³
Starting moments: Σ|m| = 48 μB on 48 of 48 sites
SCF iter   1: F=-167537.831978 eV  dr2=4.51e2  M=1.267 μB ∫|m|=11.515 μB
SCF iter   2: F=-167879.297469 eV  dr2=2.54e1  M=0.000 μB ∫|m|=5.276 μB
SCF iter  10: F=-167893.005750 eV  dr2=2.03e-4  M=0.000 μB ∫|m|=0.032 μB
SCF iter  18: F=-167893.005860 eV  dr2=4.26e-10  M=0.000 μB ∫|m|=0.000 μB
SCF converged after 18 iterations
Magnetization: 0.0000 μB (232.0000 up, 232.0000 down)
Absolute magnetization: 0.0000 μB (∫|ρ↑−ρ↓|, with the PAW one-centre terms)
E sigma→0 (E₀):  -167893.005860 eV

Our DFT code, spin-polarised r²SCAN, polymorph S319, seeded moments: parallel (some lines and columns)
Crystal: 24 atoms, lattice volume = 602.679 Å³
Starting moments: Σ|m| = 24 μB on 24 of 24 sites
SCF iter   1: F=-83839.432892 eV  dr2=1.47e2  M=0.654 μB ∫|m|=4.348 μB
SCF iter   2: F=-83941.809693 eV  dr2=8.64e0  M=0.000 μB ∫|m|=2.349 μB
SCF iter  10: F=-83946.253378 eV  dr2=7.74e-5  M=0.000 μB ∫|m|=0.011 μB
SCF iter  18: F=-83946.253411 eV  dr2=2.16e-10  M=0.000 μB ∫|m|=0.000 μB
SCF converged after 18 iterations
Magnetization: 0.0000 μB (116.0000 up, 116.0000 down)
Absolute magnetization: 0.0000 μB (∫|ρ↑−ρ↓|, with the PAW one-centre terms)
E sigma→0 (E₀):  -83946.253411 eV

Our DFT code, spin-polarised r²SCAN, polymorph S319, seeded moments: opposed 1 (some lines and columns)
Crystal: 24 atoms, lattice volume = 602.679 Å³
Starting moments: Σ|m| = 24 μB on 24 of 24 sites
SCF iter   1: F=-83839.320882 eV  dr2=1.47e2  M=-0.333 μB ∫|m|=5.059 μB
SCF iter   2: F=-83941.735595 eV  dr2=8.45e0  M=0.000 μB ∫|m|=2.587 μB
SCF iter  10: F=-83946.253392 eV  dr2=5.33e-5  M=0.000 μB ∫|m|=0.007 μB
SCF iter  18: F=-83946.253411 eV  dr2=2.16e-10  M=0.000 μB ∫|m|=0.000 μB
SCF converged after 18 iterations
Magnetization: 0.0000 μB (116.0000 up, 116.0000 down)
Absolute magnetization: 0.0000 μB (∫|ρ↑−ρ↓|, with the PAW one-centre terms)
E sigma→0 (E₀):  -83946.253411 eV

Our DFT code, spin-polarised r²SCAN, polymorph S319, seeded moments: opposed 2 (some lines and columns)
Crystal: 24 atoms, lattice volume = 602.679 Å³
Starting moments: Σ|m| = 24 μB on 24 of 24 sites
SCF iter   1: F=-83839.989826 eV  dr2=1.46e2  M=-0.140 μB ∫|m|=4.589 μB
SCF iter   2: F=-83940.123875 eV  dr2=1.10e1  M=0.000 μB ∫|m|=2.545 μB
SCF iter  10: F=-83946.253376 eV  dr2=7.68e-5  M=0.000 μB ∫|m|=0.013 μB
SCF iter  18: F=-83946.253411 eV  dr2=2.41e-10  M=0.000 μB ∫|m|=0.000 μB
SCF converged after 18 iterations
Magnetization: 0.0000 μB (116.0000 up, 116.0000 down)
Absolute magnetization: 0.0000 μB (∫|ρ↑−ρ↓|, with the PAW one-centre terms)
E sigma→0 (E₀):  -83946.253411 eV

Our DFT code, spin-polarised r²SCAN, polymorph S323, seeded moments: parallel (some lines and columns)
Crystal: 24 atoms, lattice volume = 603.022 Å³
Starting moments: Σ|m| = 24 μB on 24 of 24 sites
SCF iter   1: F=-83821.922278 eV  dr2=1.65e2  M=1.482 μB ∫|m|=4.792 μB
SCF iter   2: F=-83938.110663 eV  dr2=1.47e1  M=0.000 μB ∫|m|=2.484 μB
SCF iter  10: F=-83946.319329 eV  dr2=1.56e-4  M=0.000 μB ∫|m|=0.021 μB
SCF iter  18: F=-83946.319412 eV  dr2=3.31e-10  M=0.000 μB ∫|m|=0.000 μB
SCF converged after 18 iterations
Magnetization: 0.0000 μB (116.0000 up, 116.0000 down)
Absolute magnetization: 0.0000 μB (∫|ρ↑−ρ↓|, with the PAW one-centre terms)
E sigma→0 (E₀):  -83946.319412 eV

Our DFT code, spin-polarised r²SCAN, polymorph S323, seeded moments: opposed 1 (some lines and columns)
Crystal: 24 atoms, lattice volume = 603.022 Å³
Starting moments: Σ|m| = 24 μB on 24 of 24 sites
SCF iter   1: F=-83831.242812 eV  dr2=1.56e2  M=-0.668 μB ∫|m|=5.009 μB
SCF iter   2: F=-83941.792636 eV  dr2=8.60e0  M=0.000 μB ∫|m|=2.562 μB
SCF iter  10: F=-83946.319389 eV  dr2=6.64e-5  M=0.000 μB ∫|m|=0.007 μB
SCF iter  18: F=-83946.319412 eV  dr2=3.37e-10  M=0.000 μB ∫|m|=0.000 μB
SCF converged after 18 iterations
Magnetization: 0.0000 μB (116.0000 up, 116.0000 down)
Absolute magnetization: 0.0000 μB (∫|ρ↑−ρ↓|, with the PAW one-centre terms)
E sigma→0 (E₀):  -83946.319412 eV

Our DFT code, spin-polarised r²SCAN, polymorph S323, seeded moments: opposed 2 (some lines and columns)
Crystal: 24 atoms, lattice volume = 603.022 Å³
Starting moments: Σ|m| = 24 μB on 24 of 24 sites
SCF iter   1: F=-83833.446091 eV  dr2=1.54e2  M=-0.426 μB ∫|m|=4.840 μB
SCF iter   2: F=-83941.830315 eV  dr2=8.59e0  M=0.000 μB ∫|m|=2.493 μB
SCF iter  10: F=-83946.319388 eV  dr2=6.77e-5  M=0.000 μB ∫|m|=0.007 μB
SCF iter  18: F=-83946.319412 eV  dr2=3.18e-10  M=0.000 μB ∫|m|=0.000 μB
SCF converged after 18 iterations
Magnetization: 0.0000 μB (116.0000 up, 116.0000 down)
Absolute magnetization: 0.0000 μB (∫|ρ↑−ρ↓|, with the PAW one-centre terms)
E sigma→0 (E₀):  -83946.319412 eV

Our DFT code, spin-polarised r²SCAN, polymorph S326, seeded moments: parallel (some lines and columns)
Crystal: 24 atoms, lattice volume = 603.922 Å³
Starting moments: Σ|m| = 24 μB on 24 of 24 sites
SCF iter   1: F=-83816.768419 eV  dr2=1.71e2  M=1.664 μB ∫|m|=4.868 μB
SCF iter   2: F=-83938.536281 eV  dr2=1.41e1  M=0.000 μB ∫|m|=2.483 μB
SCF iter  10: F=-83946.348213 eV  dr2=1.63e-4  M=0.000 μB ∫|m|=0.021 μB
SCF iter  18: F=-83946.348298 eV  dr2=3.17e-10  M=0.000 μB ∫|m|=0.000 μB
SCF converged after 18 iterations
Magnetization: 0.0000 μB (116.0000 up, 116.0000 down)
Absolute magnetization: 0.0000 μB (∫|ρ↑−ρ↓|, with the PAW one-centre terms)
E sigma→0 (E₀):  -83946.348298 eV

Our DFT code, spin-polarised r²SCAN, polymorph S326, seeded moments: opposed 1 (some lines and columns)
Crystal: 24 atoms, lattice volume = 603.922 Å³
Starting moments: Σ|m| = 24 μB on 24 of 24 sites
SCF iter   1: F=-83831.852913 eV  dr2=1.55e2  M=-0.068 μB ∫|m|=4.921 μB
SCF iter   2: F=-83940.027887 eV  dr2=1.14e1  M=0.000 μB ∫|m|=2.626 μB
SCF iter  10: F=-83946.348245 eV  dr2=1.09e-4  M=0.000 μB ∫|m|=0.016 μB
SCF iter  18: F=-83946.348298 eV  dr2=3.40e-10  M=0.000 μB ∫|m|=0.000 μB
SCF converged after 18 iterations
Magnetization: 0.0000 μB (116.0000 up, 116.0000 down)
Absolute magnetization: 0.0000 μB (∫|ρ↑−ρ↓|, with the PAW one-centre terms)
E sigma→0 (E₀):  -83946.348298 eV

Our DFT code, spin-polarised r²SCAN, polymorph S326, seeded moments: opposed 2 (some lines and columns)
Crystal: 24 atoms, lattice volume = 603.922 Å³
Starting moments: Σ|m| = 24 μB on 24 of 24 sites
SCF iter   1: F=-83831.543491 eV  dr2=1.56e2  M=-0.237 μB ∫|m|=4.617 μB
SCF iter   2: F=-83940.687294 eV  dr2=1.04e1  M=0.000 μB ∫|m|=2.505 μB
SCF iter  10: F=-83946.348260 eV  dr2=8.76e-5  M=0.000 μB ∫|m|=0.012 μB
SCF iter  18: F=-83946.348298 eV  dr2=2.89e-10  M=0.000 μB ∫|m|=0.000 μB
SCF converged after 18 iterations
Magnetization: 0.0000 μB (116.0000 up, 116.0000 down)
Absolute magnetization: 0.0000 μB (∫|ρ↑−ρ↓|, with the PAW one-centre terms)
E sigma→0 (E₀):  -83946.348298 eV

Our DFT code, spin-polarised r²SCAN, polymorph S331, seeded moments: parallel (some lines and columns)
Crystal: 24 atoms, lattice volume = 603.041 Å³
Starting moments: Σ|m| = 24 μB on 24 of 24 sites
SCF iter   1: F=-83839.707574 eV  dr2=1.47e2  M=0.651 μB ∫|m|=4.342 μB
SCF iter   2: F=-83941.809915 eV  dr2=8.62e0  M=0.000 μB ∫|m|=2.345 μB
SCF iter  10: F=-83946.240667 eV  dr2=7.99e-5  M=0.000 μB ∫|m|=0.011 μB
SCF iter  18: F=-83946.240702 eV  dr2=1.96e-10  M=0.000 μB ∫|m|=0.000 μB
SCF converged after 18 iterations
Magnetization: 0.0000 μB (116.0000 up, 116.0000 down)
Absolute magnetization: 0.0000 μB (∫|ρ↑−ρ↓|, with the PAW one-centre terms)
E sigma→0 (E₀):  -83946.240702 eV

Our DFT code, spin-polarised r²SCAN, polymorph S331, seeded moments: opposed 1 (some lines and columns)
Crystal: 24 atoms, lattice volume = 603.041 Å³
Starting moments: Σ|m| = 24 μB on 24 of 24 sites
SCF iter   1: F=-83840.163420 eV  dr2=1.46e2  M=-0.333 μB ∫|m|=4.851 μB
SCF iter   2: F=-83941.715563 eV  dr2=8.48e0  M=0.000 μB ∫|m|=2.553 μB
SCF iter  10: F=-83946.240681 eV  dr2=5.75e-5  M=0.000 μB ∫|m|=0.007 μB
SCF iter  18: F=-83946.240702 eV  dr2=2.64e-10  M=0.000 μB ∫|m|=0.000 μB
SCF converged after 18 iterations
Magnetization: 0.0000 μB (116.0000 up, 116.0000 down)
Absolute magnetization: 0.0000 μB (∫|ρ↑−ρ↓|, with the PAW one-centre terms)
E sigma→0 (E₀):  -83946.240702 eV

Our DFT code, spin-polarised r²SCAN, polymorph S331, seeded moments: opposed 2 (some lines and columns)
Crystal: 24 atoms, lattice volume = 603.041 Å³
Starting moments: Σ|m| = 24 μB on 24 of 24 sites
SCF iter   1: F=-83840.171624 eV  dr2=1.46e2  M=0.333 μB ∫|m|=4.638 μB
SCF iter   2: F=-83941.761414 eV  dr2=8.48e0  M=0.000 μB ∫|m|=2.484 μB
SCF iter  10: F=-83946.240682 eV  dr2=5.63e-5  M=0.000 μB ∫|m|=0.007 μB
SCF iter  18: F=-83946.240702 eV  dr2=2.50e-10  M=0.000 μB ∫|m|=0.000 μB
SCF converged after 18 iterations
Magnetization: 0.0000 μB (116.0000 up, 116.0000 down)
Absolute magnetization: 0.0000 μB (∫|ρ↑−ρ↓|, with the PAW one-centre terms)
E sigma→0 (E₀):  -83946.240702 eV
